# More states and competing phases in DFT: KRbTlP3O9

DFT here is VASP in r²SCAN+rVV10.

KPO3, as DFT relaxed it:
P21/c; a 6.146, b 4.108, c 12.423, α 90.0, β 112.1, γ 90.0
K 4e 0.687 0.148 0.908
P 4e 0.147 0.489 0.824
O 4e 0.363 0.652 0.825
O 4e 0.145 0.324 0.930
O 4e 0.929 0.760 0.285
K has 7 O at 2.71–3.01 Å; P has 4 O at 1.48–1.62 Å.

The relaxation of KPO3 on the coarser k-mesh, printed by the script:
step   energy/eV  volume/Å³  force/(eV/Å)  pressure/GPa  cycles
   1  -186.96812    302.163        0.0698        -1.087       9
   2   -187.0006    296.159        0.0704        -0.495      10
   3   -187.0215    290.396        0.0274         0.082      13
   4  -187.02268    290.626        0.0187         0.009      11

VASP's OSZICAR for KPO3, on the final 6×4×2 k-mesh:
       N       E                     dE             d eps       ncg     rms          rms(c)
DAV:   1    -0.187059212539E+03   -0.18706E+03   -0.34171E+00  5854   0.143E+01    0.215E+00
DAV:   2    -0.187023146857E+03    0.36066E-01   -0.34263E-01  7440   0.441E+00    0.202E+00
DAV:   3    -0.187022904583E+03    0.24227E-03   -0.46051E-02  7550   0.118E+00    0.166E+00
DAV:   4    -0.187023175376E+03   -0.27079E-03   -0.80374E-03  7024   0.702E-01    0.382E-01
DAV:   5    -0.187022731887E+03    0.44349E-03   -0.45716E-03  6822   0.417E-01    0.227E-01
DAV:   6    -0.187022757970E+03   -0.26083E-04   -0.11613E-03  6968   0.188E-01    0.130E-01
DAV:   7    -0.187022704174E+03    0.53796E-04   -0.10337E-04  6928   0.969E-02    0.574E-02
DAV:   8    -0.187022695139E+03    0.90349E-05   -0.64992E-05  6896   0.484E-02    0.252E-02
DAV:   9    -0.187022695161E+03   -0.21912E-07   -0.29888E-06  3576   0.185E-02
   1 F= -.18702270E+03 E0= -.18702270E+03  d E =-.124010E-31

Tl3PO4, as DFT relaxed it:
P63; a 8.233, b 8.233, c 5.087, α 90.0, β 90.0, γ 120.0
Tl 6c 0.743 0.091 0.002
P 2b 0.333 0.667 0.985
O 6c 0.606 0.133 0.581
O 2b 0.333 0.667 0.678
Tl has 3 O at 2.53–2.55 Å; P has 4 O at 1.54–1.57 Å.

The relaxation of Tl3PO4 on the coarser k-mesh, printed by the script:
step   energy/eV  volume/Å³  force/(eV/Å)  pressure/GPa  cycles
   1  -406.55236    327.046        0.1058        -1.277       9
   2  -406.59721    320.542        0.1059        -1.013      11
   3  -406.66616    306.563        0.0723        -0.489      12
   4  -406.67484    294.698          0.05         0.308      12
   5  -406.67791    298.078        0.0859        -0.102      11
   6   -406.6779    299.841        0.0263        -0.021      11
   7  -406.67853    298.639        0.0016        -0.004      10

VASP's OSZICAR for Tl3PO4, on the final 5×3×3 k-mesh:
       N       E                     dE             d eps       ncg     rms          rms(c)
DAV:   1    -0.406695646558E+03   -0.40670E+03   -0.33912E+00  2384   0.188E+01    0.174E+00
DAV:   2    -0.406682779785E+03    0.12867E-01   -0.36176E-01  2720   0.532E+00    0.136E+00
DAV:   3    -0.406680436405E+03    0.23434E-02   -0.71146E-02  3056   0.207E+00    0.744E-01
DAV:   4    -0.406680367858E+03    0.68547E-04   -0.83179E-03  3160   0.656E-01    0.385E-01
DAV:   5    -0.406680329500E+03    0.38358E-04   -0.10310E-03  2544   0.211E-01    0.741E-02
DAV:   6    -0.406680270501E+03    0.58999E-04   -0.41163E-04  2936   0.164E-01    0.369E-02
DAV:   7    -0.406680266782E+03    0.37188E-05   -0.15955E-05  1880   0.323E-02
   1 F= -.40668027E+03 E0= -.40668027E+03  d E =-.376129E-16

K5P3O10, as DFT relaxed it:
C2/c; a 10.492, b 5.890, c 19.231, α 90.0, β 96.5, γ 90.0
K 8f 0.897 0.768 0.424
K 8f 0.798 0.175 0.678
K 4c 0.750 0.250 0.500
P 8f 0.943 0.278 0.105
P 4e 0.000 0.408 0.250
O 8f 0.610 0.985 0.906
O 8f 0.554 0.272 0.809
O 8f 0.892 0.541 0.275
O 8f 0.580 0.251 0.588
O 8f 0.646 0.406 0.927
K has 6 or 7 O at 2.59–3.24 Å; P has 4 O at 1.50–1.68 Å.

The relaxation of K5P3O10 on the coarser k-mesh, printed by the script:
step   energy/eV  volume/Å³  force/(eV/Å)  pressure/GPa  cycles
   1  -339.63901    607.399        0.0986        -1.205      12
   2  -339.69348    595.331        0.1032        -0.462      11
   3  -339.71022    589.827        0.1078        -0.056      11
   4  -339.70985    588.592         0.065         0.188      11
   5  -339.71631    590.376        0.0247        -0.004      11

VASP's OSZICAR for K5P3O10, on the final 5×5×2 k-mesh:
       N       E                     dE             d eps       ncg     rms          rms(c)
DAV:   1    -0.339752316054E+03   -0.33975E+03   -0.67235E+00  7752   0.145E+01    0.285E+00
DAV:   2    -0.339726133304E+03    0.26183E-01   -0.62459E-01  9744   0.424E+00    0.276E+00
DAV:   3    -0.339723198585E+03    0.29347E-02   -0.54877E-02 10480   0.114E+00    0.245E+00
DAV:   4    -0.339717978811E+03    0.52198E-02   -0.14188E-02 10576   0.755E-01    0.695E-01
DAV:   5    -0.339717061840E+03    0.91697E-03   -0.12215E-02  9808   0.424E-01    0.390E-01
DAV:   6    -0.339716869779E+03    0.19206E-03   -0.19523E-03  9512   0.276E-01    0.173E-01
DAV:   7    -0.339716701104E+03    0.16867E-03   -0.55169E-04  8856   0.949E-02    0.676E-02
DAV:   8    -0.339716686727E+03    0.14378E-04   -0.14645E-04  8944   0.533E-02    0.574E-02
DAV:   9    -0.339716665817E+03    0.20910E-04   -0.14658E-05  5328   0.335E-02    0.402E-02
DAV:  10    -0.339716647933E+03    0.17884E-04   -0.65330E-05  7496   0.392E-02    0.117E-02
DAV:  11    -0.339716642260E+03    0.56724E-05   -0.18493E-05  5344   0.290E-02
   1 F= -.33971664E+03 E0= -.33971664E+03  d E =-.315788E-29

Rb5P3O10, as DFT relaxed it:
C2/c; a 10.931, b 6.189, c 19.586, α 90.0, β 96.7, γ 90.0
Rb 8f 0.898 0.762 0.424
Rb 8f 0.801 0.180 0.682
Rb 4c 0.750 0.250 0.500
P 8f 0.944 0.272 0.107
P 4e 0.000 0.398 0.250
O 8f 0.612 0.006 0.905
O 8f 0.553 0.272 0.808
O 8f 0.898 0.525 0.276
O 8f 0.575 0.248 0.591
O 8f 0.638 0.409 0.924
Rb has 6 or 8 O at 2.72–3.42 Å; P has 4 O at 1.50–1.68 Å.

The relaxation of Rb5P3O10 on the coarser k-mesh, printed by the script:
step   energy/eV  volume/Å³  force/(eV/Å)  pressure/GPa  cycles
   1  -416.02057     673.48        0.1066        -0.968      15
   2  -416.05904      660.1        0.1047        -0.262      14
   3  -416.07666    657.567        0.0745        -0.029       5
   4  -416.07881    657.827        0.0483         0.053      19
   5   -416.0806    658.072        0.0153        -0.019      17

VASP's OSZICAR for Rb5P3O10, on the final 4×4×2 k-mesh:
       N       E                     dE             d eps       ncg     rms          rms(c)
DAV:   1    -0.416148521610E+03   -0.41615E+03   -0.72724E+00  6400   0.134E+01    0.246E+01
DAV:   2    -0.416115737213E+03    0.32784E-01   -0.12499E+00  7024   0.519E+00    0.487E+00
DAV:   3    -0.416102649183E+03    0.13088E-01   -0.18211E-01  8608   0.189E+00    0.949E+00
DAV:   4    -0.416104545051E+03   -0.18959E-02   -0.21178E-02  7408   0.569E-01    0.978E+00
DAV:   5    -0.416105395858E+03   -0.85081E-03   -0.54402E-03  8768   0.383E-01    0.976E+00
DAV:   6    -0.416141155352E+03   -0.35759E-01   -0.15890E-01  7488   0.231E+00    0.247E+01
DAV:   7    -0.416123903914E+03    0.17251E-01   -0.80439E-01  7160   0.391E+00    0.276E+01
DAV:   8    -0.416079526640E+03    0.44377E-01   -0.18774E-01  7056   0.226E+00    0.327E+00
DAV:   9    -0.416082767984E+03   -0.32413E-02   -0.10978E-02  7144   0.466E-01    0.791E+00
DAV:  10    -0.416083031114E+03   -0.26313E-03   -0.14641E-03  6912   0.147E-01    0.720E+00
DAV:  11    -0.416080704591E+03    0.23265E-02   -0.98321E-03  7400   0.516E-01    0.140E+00
DAV:  12    -0.416080855139E+03   -0.15055E-03   -0.56062E-04  6480   0.988E-02    0.115E+00
DAV:  13    -0.416080771297E+03    0.83842E-04   -0.16812E-03  7376   0.238E-01    0.597E-01
DAV:  14    -0.416080807660E+03   -0.36363E-04   -0.45708E-04  7184   0.782E-02    0.729E-01
DAV:  15    -0.416080782654E+03    0.25006E-04   -0.92415E-05  6320   0.445E-02    0.310E-01
DAV:  16    -0.416080783869E+03   -0.12147E-05   -0.10095E-05  3864   0.169E-02
   1 F= -.41608078E+03 E0= -.41608078E+03  d E =-.211424E-24

K3TlP2O7, as DFT relaxed it:
C2221; a 6.193, b 9.729, c 14.168, α 90.0, β 90.0, γ 90.0
K 4a 0.522 0.000 0.000
K 8c 0.502 0.352 0.089
Tl 4b 0.500 0.049 0.250
P 8c 0.525 0.686 0.143
O 8c 0.587 0.837 0.151
O 8c 0.204 0.101 0.098
O 8c 0.810 0.160 0.095
O 4b 0.500 0.623 0.250
K has 6 O at 2.60–3.06 Å; Tl has 4 O at 2.55–2.87 Å; P has 4 O at 1.52–1.64 Å.

The relaxation of K3TlP2O7 on the coarser k-mesh, printed by the script:
step   energy/eV  volume/Å³  force/(eV/Å)  pressure/GPa  cycles
   1  -330.47865    442.417        0.1588        -1.448      10
   2  -330.52653    433.624        0.1603        -0.728      11
   3  -330.54916    427.562        0.0269        -0.019      15
   4  -330.54958    426.107        0.0431         0.148      14
   5  -330.55113    426.819        0.0045        -0.006      12

VASP's OSZICAR for K3TlP2O7, on the final 5×5×2 k-mesh:
       N       E                     dE             d eps       ncg     rms          rms(c)
DAV:   1    -0.330638720023E+03   -0.33064E+03   -0.52458E+00  6072   0.142E+01    0.266E+00
DAV:   2    -0.330554237599E+03    0.84482E-01   -0.62885E-01  7688   0.584E+00    0.216E+00
DAV:   3    -0.330551186852E+03    0.30507E-02   -0.11128E-01  8016   0.147E+00    0.178E+00
DAV:   4    -0.330552022108E+03   -0.83526E-03   -0.78581E-03  8320   0.731E-01    0.847E-01
DAV:   5    -0.330550971052E+03    0.10511E-02   -0.12785E-02  7160   0.476E-01    0.355E-01
DAV:   6    -0.330551020855E+03   -0.49802E-04   -0.24929E-03  8152   0.276E-01    0.168E-01
DAV:   7    -0.330550932991E+03    0.87864E-04   -0.16786E-04  7256   0.947E-02    0.901E-02
DAV:   8    -0.330550895208E+03    0.37782E-04   -0.24534E-04  7544   0.813E-02    0.389E-02
DAV:   9    -0.330550895145E+03    0.63257E-07   -0.15318E-05  4008   0.388E-02
   1 F= -.33055090E+03 E0= -.33055090E+03  d E =-.180154E-44

K4P2O7, as DFT relaxed it:
C2; a 10.084, b 5.889, c 14.319, α 90.0, β 90.2, γ 90.0
K 2a 0.500 0.511 0.000
K 2b 0.500 0.480 0.500
K 4c 0.645 0.001 0.087
K 4c 0.355 0.996 0.586
K 4c 0.957 0.006 0.251
P 4c 0.314 0.012 0.143
P 4c 0.687 0.986 0.644
O 4c 0.166 0.057 0.147
O 4c 0.835 0.946 0.645
O 4c 0.393 0.213 0.107
O 4c 0.611 0.798 0.594
O 4c 0.351 0.793 0.093
O 4c 0.646 0.220 0.609
O 4c 0.370 0.969 0.249
K has 6 or 7 O at 2.56–3.22 Å; P has 4 O at 1.51–1.64 Å.

The relaxation of K4P2O7 on the coarser k-mesh, printed by the script:
step   energy/eV  volume/Å³  force/(eV/Å)  pressure/GPa  cycles
   1  -246.00248    440.355        0.0878        -1.358      12
   2  -246.05485    431.606        0.0945         -0.63      11
   3  -246.07211    424.811        0.1218        -0.146      12
   4    -246.072     422.67        0.1004         0.303      12
   5  -246.07841    425.153        0.0298        -0.013      11

VASP's OSZICAR for K4P2O7, on the final 5×5×2 k-mesh:
       N       E                     dE             d eps       ncg     rms          rms(c)
DAV:   1    -0.246145531170E+03   -0.24615E+03   -0.52363E+00  5712   0.137E+01    0.274E+00
DAV:   2    -0.246082985351E+03    0.62546E-01   -0.47609E-01  7144   0.474E+00    0.222E+00
DAV:   3    -0.246079835591E+03    0.31498E-02   -0.71803E-02  7224   0.119E+00    0.180E+00
DAV:   4    -0.246079786146E+03    0.49445E-04   -0.55140E-03  7016   0.452E-01    0.610E-01
DAV:   5    -0.246079442710E+03    0.34344E-03   -0.75221E-03  6672   0.302E-01    0.312E-01
DAV:   6    -0.246079449834E+03   -0.71244E-05   -0.86773E-04  7112   0.163E-01    0.159E-01
DAV:   7    -0.246079372997E+03    0.76837E-04   -0.21203E-04  5984   0.921E-02    0.546E-02
DAV:   8    -0.246079370740E+03    0.22569E-05   -0.67886E-05  5704   0.411E-02
   1 F= -.24607937E+03 E0= -.24607937E+03  d E =-.285690E-27

K3RbP2O7, as DFT relaxed it:
C2221; a 5.992, b 10.186, c 14.287, α 90.0, β 90.0, γ 90.0
K 4a 0.016 0.000 0.500
K 8c 0.501 0.855 0.584
Rb 4b 0.500 0.550 0.750
P 8c 0.513 0.185 0.642
O 8c 0.571 0.329 0.645
O 8c 0.696 0.102 0.597
O 8c 0.286 0.155 0.600
O 4b 0.500 0.128 0.750
K has 6 O at 2.59–3.16 Å; Rb has 8 O at 2.73–3.10 Å; P has 4 O at 1.51–1.64 Å.

The relaxation of K3RbP2O7 on the coarser k-mesh, printed by the script:
step   energy/eV  volume/Å³  force/(eV/Å)  pressure/GPa  cycles
   1  -261.24637    452.005        0.0972        -1.353      18
   2  -261.29785    443.025        0.1191        -0.671      22
   3  -261.29497    435.072        0.2247         -0.19      16
   4  -261.31305    432.853        0.1039         0.402      22
   5  -261.32216    435.986        0.0313         0.037      15

VASP's OSZICAR for K3RbP2O7, on the final 5×5×2 k-mesh:
       N       E                     dE             d eps       ncg     rms          rms(c)
DAV:   1    -0.261412635121E+03   -0.26141E+03   -0.59902E+00  6232   0.124E+01    0.130E+01
DAV:   2    -0.261341841375E+03    0.70794E-01   -0.69958E-01  7264   0.475E+00    0.117E+01
DAV:   3    -0.261484993607E+03   -0.14315E+00   -0.15307E+00  6840   0.564E+00    0.325E+01
DAV:   4    -0.261309714922E+03    0.17528E+00   -0.81901E-01  6680   0.452E+00    0.196E+00
DAV:   5    -0.261323264534E+03   -0.13550E-01   -0.14207E-01  7832   0.159E+00    0.447E+00
DAV:   6    -0.261323123337E+03    0.14120E-03   -0.17807E-02  8232   0.679E-01    0.425E+00
DAV:   7    -0.261323461446E+03   -0.33811E-03   -0.35700E-03  8184   0.267E-01    0.251E+00
DAV:   8    -0.261323533030E+03   -0.71585E-04   -0.16492E-03  7216   0.195E-01    0.880E-01
DAV:   9    -0.261323049007E+03    0.48402E-03   -0.91781E-04  6800   0.149E-01    0.126E+00
DAV:  10    -0.261322869025E+03    0.17998E-03   -0.64146E-04  7080   0.119E-01    0.265E-01
DAV:  11    -0.261322848897E+03    0.20128E-04   -0.12848E-04  7200   0.594E-02    0.602E-02
DAV:  12    -0.261322846276E+03    0.26213E-05   -0.21865E-05  4352   0.353E-02
   1 F= -.26132285E+03 E0= -.26132285E+03  d E =-.717006E-21

RbP3O8, as DFT relaxed it:
P-3; a 4.514, b 4.514, c 8.611, α 90.0, β 90.0, γ 120.0
Rb 1a 0.000 0.000 0.000
P 2d 0.667 0.333 0.319
P 1b 0.000 0.000 0.500
O 2d 0.667 0.333 0.148
O 6g 0.720 0.042 0.385
Rb has 6 O at 2.90 Å; P has 4 or 6 O at 1.48–1.69 Å.

The relaxation of RbP3O8 on the coarser k-mesh, printed by the script:
step   energy/eV  volume/Å³  force/(eV/Å)  pressure/GPa  cycles
   1  -116.16547    155.384          0.08        -1.611      12
   2  -116.17743    152.294        0.0757        -0.668      14
   3  -116.18124     151.96        0.0187        -0.129      13

VASP's OSZICAR for RbP3O8, on the final 6×6×3 k-mesh:
       N       E                     dE             d eps       ncg     rms          rms(c)
DAV:   1    -0.116223211925E+03   -0.11622E+03   -0.23850E+00  3424   0.173E+01    0.441E+00
DAV:   2    -0.116209096116E+03    0.14116E-01   -0.50306E-01  3936   0.821E+00    0.188E+00
DAV:   3    -0.116194184278E+03    0.14912E-01   -0.59908E-02  4512   0.216E+00    0.293E+00
DAV:   4    -0.116185057208E+03    0.91271E-02   -0.21438E-02  4000   0.165E+00    0.214E+00
DAV:   5    -0.116182654992E+03    0.24022E-02   -0.95419E-03  3560   0.125E+00    0.141E+00
DAV:   6    -0.116181312786E+03    0.13422E-02   -0.28032E-03  3440   0.415E-01    0.262E-01
DAV:   7    -0.116181380617E+03   -0.67831E-04   -0.72864E-04  3984   0.182E-01    0.208E-01
DAV:   8    -0.116181385180E+03   -0.45635E-05   -0.11076E-04  4096   0.855E-02    0.353E-02
DAV:   9    -0.116181389488E+03   -0.43073E-05   -0.12673E-05  2992   0.277E-02    0.209E-02
DAV:  10    -0.116181387965E+03    0.15229E-05   -0.44713E-06  2408   0.312E-02
   1 F= -.11618139E+03 E0= -.11618139E+03  d E =-.159247E-18

Tl2PO3, as DFT relaxed it:
Pbca; a 5.381, b 12.980, c 12.365, α 90.0, β 90.0, γ 90.0
Tl 8c 0.062 0.716 0.353
Tl 8c 0.499 0.081 0.649
P 8c 0.024 0.935 0.555
O 8c 0.894 0.840 0.507
O 8c 0.909 0.965 0.664
O 8c 0.309 0.921 0.560
Tl has 3 or 5 O at 2.49–3.04 Å; P has 3 O at 1.53–1.55 Å; P–P contacts of 2.19 Å.

The relaxation of Tl2PO3 on the coarser k-mesh, printed by the script:
step    energy/eV  volume/Å³  force/(eV/Å)  pressure/GPa  cycles
   1  -1130.49026    919.696        0.1159        -1.729      10
   2  -1130.63601    901.423        0.1104        -1.245      11
   3  -1130.77726    875.072        0.0289        -0.417      13
   4  -1130.79068    858.451        0.0192          0.19      11
   5  -1130.79465    863.611        0.0099        -0.041      13

VASP's OSZICAR for Tl2PO3, on the final 4×2×2 k-mesh:
       N       E                     dE             d eps       ncg     rms          rms(c)
DAV:   1    -0.113088307091E+04   -0.11309E+04   -0.92669E+00  8672   0.165E+01    0.323E+00
DAV:   2    -0.113080578725E+04    0.77284E-01   -0.12427E+00 10672   0.570E+00    0.244E+00
DAV:   3    -0.113080493682E+04    0.85043E-03   -0.28906E-01 10184   0.227E+00    0.165E+00
DAV:   4    -0.113080739137E+04   -0.24546E-02   -0.85242E-02 11424   0.143E+00    0.971E-01
DAV:   5    -0.113080243131E+04    0.49601E-02   -0.15289E-02  9952   0.418E-01    0.326E-01
DAV:   6    -0.113080220851E+04    0.22279E-03   -0.76216E-03 11024   0.463E-01    0.128E-01
DAV:   7    -0.113080218602E+04    0.22495E-04   -0.19970E-04  8992   0.617E-02    0.816E-02
DAV:   8    -0.113080216725E+04    0.18768E-04   -0.13960E-05  4496   0.443E-02    0.396E-02
DAV:   9    -0.113080214706E+04    0.20196E-04   -0.62538E-05  5856   0.305E-02    0.431E-03
DAV:  10    -0.113080214691E+04    0.14501E-06   -0.87528E-06  4152   0.200E-02
   1 F= -.11308021E+04 E0= -.11308021E+04  d E =-.122145E-75

P2O5, as DFT relaxed it:
Pnma; a 9.091, b 4.894, c 7.096, α 90.0, β 90.0, γ 90.0
P 4c 0.238 0.250 0.703
P 4c 0.406 0.250 0.342
O 4c 0.274 0.250 0.485
O 4c 0.357 0.250 0.837
O 4c 0.556 0.250 0.414
O 8d 0.130 0.998 0.709
P has 4 O at 1.44–1.58 Å.

The relaxation of P2O5 on the coarser k-mesh, printed by the script:
step   energy/eV  volume/Å³  force/(eV/Å)  pressure/GPa  cycles
   1  -246.58121    329.262        0.1138        -1.721       9
   2  -246.62926    322.711        0.1286        -0.708      10
   3  -246.64546    317.392        0.0292         0.133      10
   4   -246.6491    316.533        0.0266         0.108      10
   5  -246.65123    315.737        0.0139        -0.026       9

VASP's OSZICAR for P2O5, on the final 5×4×3 k-mesh:
       N       E                     dE             d eps       ncg     rms          rms(c)
DAV:   1    -0.246736539168E+03   -0.24674E+03   -0.52561E+00  5688   0.165E+01    0.332E+00
DAV:   2    -0.246657585114E+03    0.78954E-01   -0.33952E-01  6280   0.329E+00    0.230E+00
DAV:   3    -0.246655935662E+03    0.16495E-02   -0.12128E-01  6568   0.144E+00    0.970E-01
DAV:   4    -0.246656179119E+03   -0.24346E-03   -0.22806E-02  6336   0.110E+00    0.271E-01
DAV:   5    -0.246655190423E+03    0.98870E-03   -0.30387E-03  6480   0.402E-01    0.793E-02
DAV:   6    -0.246655207753E+03   -0.17330E-04   -0.53298E-04  6568   0.132E-01    0.600E-02
DAV:   7    -0.246655235841E+03   -0.28088E-04   -0.12692E-05  4000   0.326E-02    0.158E-02
DAV:   8    -0.246655233348E+03    0.24932E-05   -0.36786E-06  3072   0.156E-02
   1 F= -.24665523E+03 E0= -.24665523E+03  d E =-.162037E-26
